# Excerpts of the magnetic runs: Be3V3Cu2IO12 (part 2 of 3)

These runs are our DFT code's, and start from VASP's structure. Unless another functional is named they are based on r²SCAN, with a Hubbard U where the polymorph has one.

The nominal charges in Be3V3Cu2IO12 are Be +2, V +5, Cu +2, I -1 and O -2.

Heisenberg fit, E = −Σ J s·s′ over pairs of unit spins within 7.0 Å, polymorph S2: 34 orders, rms energy 19.478 meV, rms miss of an order that is left out 0.263 meV
pair   distance (Å)  pairs a cell  J (meV)  error (meV)
Cu–Cu  3.66–3.66     1             4.175    0.034
Cu–Cu  3.75–3.75     1             9.319    0.033
Cu–Cu  4.48–4.48     1             0.673    0.034
Cu–Cu  5.16–5.16     1             0.041    0.035
Cu–Cu  5.29–5.29     1             0.880    0.034
Cu–Cu  5.59–5.59     1             -0.300   0.038
Cu–Cu  5.74–5.75     2             0.038    0.022
Cu–Cu  5.90–5.90     1             -0.047   0.034
Cu–Cu  5.96–5.96     1             0.062    0.034
Cu–Cu  6.24–6.24     1             -0.020   0.034
Cu–Cu  6.40–6.42     2             0.049    0.023
Cu–Cu  6.78–6.78     1             0.036    0.037
Cu–Cu  6.82–6.82     1             0.004    0.033
Cu–Cu  6.99–6.99     1             -0.081   0.034

Our DFT code, HSE06, polymorph S2, the lowest order, run in supercell 100/010/002
Crystal: 84 atoms, lattice volume = 1218.185 Å³
Magnetization: 8.0000 μB (348.0000 up, 340.0000 down)
Absolute magnetization: 9.0331 μB (∫|ρ↑−ρ↓|, with the PAW one-centre terms)
E sigma→0 (E₀):  -146389.270773 eV

Our DFT code, HSE06, polymorph S2, a rival (uuuudddd in 100/010/002), run in supercell 100/010/002
Crystal: 84 atoms, lattice volume = 1218.185 Å³
Magnetization: 0.0000 μB (344.0000 up, 344.0000 down)
Absolute magnetization: 8.9936 μB (∫|ρ↑−ρ↓|, with the PAW one-centre terms)
E sigma→0 (E₀):  -146389.270662 eV

That rival above the lowest order, polymorph S2. It is the closest among the orders that fit one supercell with the lowest, kept their moments before the hybrid and differ from it in the fitted pairs' alignments. The hybrid's difference is rounded to a hundredth of a meV
functional  meV a primitive cell
r²SCAN+U    -0.002
HSE06       0.060



The lowest order after its own relaxation in r²SCAN+U+D4, polymorph S2
state         atoms  volume (Å³ an atom)  space group  E (eV)        gap (eV)  moments (μB)
lowest order  42     14.502               P1           -73318.75521  1.101     Cu +0.56,+0.58,+0.68,+0.63 I +0.21,+0.17



Our DFT code, the lowest of the runs with spin–orbit coupling, polymorph S2. Fully relativistic potentials give this energy a zero of its own.
  R²SCAN+U gives a shell that isn't half full too little orbital moment, in an f shell by several times, so its orbital and total
  moments here are unreliable
Magnetization: |M| = 3.9510 μB,  M = (+2.5152, +2.8675, +1.0305) μB
E sigma→0 (E₀):  -73279.024377 eV
--- Hubbard shell moments (per corrected site; Tr N in electrons; μ in μ_B) ---
  shell 0 (Cu): Tr N=9.4306  μ_S=(+0.3216, +0.3673, +0.1325)  μ_L=(+0.0253, +0.0301, +0.0084)  μ=(+0.3469, +0.3974, +0.1410)
  shell 1 (Cu): Tr N=9.3876  μ_S=(+0.3409, +0.3884, +0.1392)  μ_L=(-0.0021, +0.0037, -0.0126)  μ=(+0.3388, +0.3921, +0.1266)
  shell 2 (Cu): Tr N=9.2792  μ_S=(+0.4013, +0.4567, +0.1640)  μ_L=(+0.0542, +0.0376, +0.0276)  μ=(+0.4554, +0.4944, +0.1916)
  shell 3 (Cu): Tr N=9.3500  μ_S=(+0.3664, +0.4169, +0.1487)  μ_L=(+0.0302, +0.0499, +0.0215)  μ=(+0.3966, +0.4669, +0.1702)



Our DFT code, high-frequency dielectric tensor by linear response in HSE06, polymorph S2, and the hybrid's share of exact exchange
  3.450   -0.024   -0.003
 -0.024    3.662    0.017
 -0.003    0.017    3.614
3 / trace = 3 / 10.726 = 0.28
Our DFT code warned that the k-mesh looks too coarse for this response.

On the structure relaxed in r2SCAN+EpsX+D4, polymorph S2 (42 atoms, P1, 14.322 Å³ an atom). The gaps are between the points of a coarse k-mesh, and so are upper limits
method and order              E (eV)        gap (eV)  net moment (μB)  moments (μB)
r2SCAN+EpsX+D4, lowest order  -73287.83457  3.74      4.0              Cu +0.72,+0.74,+0.77,+0.75 I +0.13,+0.11
HSE06+D4, lowest order        -73201.13612  2.177     4.0              Cu +0.64,+0.66,+0.72,+0.69 I +0.17,+0.13

The lowest order's own cell after that relaxation, and its moments over 0.3 μB, polymorph S2
a =   8.0547   0.0102   0.0080  (Å; length 8.055)
b =   0.2260   8.2235  -0.0139  (Å; length 8.227)
c =   0.1024   0.2484   9.0811  (Å; length 9.085)
element  fractional position   moment (μB)
Cu       0.2351 0.2450 0.2468  +0.72
Cu       0.2138 0.7948 0.2139  +0.74
Cu       0.7291 0.7608 0.7479  +0.77
Cu       0.3553 0.2838 0.6288  +0.76

Starting structure, polymorph S3, as r²SCAN+rVV10 relaxed it
atoms  volume (Å³ an atom)
42     14.630

Our DFT code, linear response in r²SCAN+U, polymorph S3, in a first state, with U in = Cu 4.0 eV, cell repeated 1×1×1
Crystal: 42 atoms, lattice volume = 614.446 Å³
Cu (atom 36 and its equivalents): n₀ = 9.3668, χ₀ = -0.1345 eV⁻¹, χ = -0.0903 eV⁻¹, U = 3.644 eV
Cu (atom 37 and its equivalents): n₀ = 9.2647, χ₀ = -0.0873 eV⁻¹, χ = -0.0682 eV⁻¹, U = 3.215 eV
Cu (atom 38 and its equivalents): n₀ = 9.4507, χ₀ = -0.1370 eV⁻¹, χ = -0.0880 eV⁻¹, U = 4.066 eV
Cu (atom 39 and its equivalents): n₀ = 9.2601, χ₀ = -0.0883 eV⁻¹, χ = -0.0693 eV⁻¹, U = 3.109 eV

Our DFT code, linear response in r²SCAN+U, polymorph S3, in the lowest state of the search below, with U in = Cu 3.51 eV, cell repeated 1×1×1
Crystal: 42 atoms, lattice volume = 614.446 Å³
Cu (atom 36 and its equivalents): n₀ = 9.3699, χ₀ = -0.1366 eV⁻¹, χ = -0.0909 eV⁻¹, U = 3.675 eV
Cu (atom 37 and its equivalents): n₀ = 9.2682, χ₀ = -0.0896 eV⁻¹, χ = -0.0692 eV⁻¹, U = 3.282 eV
Cu (atom 38 and its equivalents): n₀ = 9.4493, χ₀ = -0.1379 eV⁻¹, χ = -0.0883 eV⁻¹, U = 4.071 eV
Cu (atom 39 and its equivalents): n₀ = 9.2653, χ₀ = -0.0908 eV⁻¹, χ = -0.0705 eV⁻¹, U = 3.174 eV

U by element, polymorph S3. The U used comes from the state before the last search, as the mean over that element's sites, and the last column is how far it moves when recalculated in that search's lowest state
element  U used (eV)  from             change (eV)
Cu       3.51         linear response  0.04

Occupation-matrix control in r²SCAN+U, polymorph S3, Cu with 9 electrons: 5 of 5 starts converged (the shell has 5 high-spin fillings), and the lowest 5 are listed
start                                  above lowest (eV an ion)  gap (eV)  moments (μB)
↑ z2 xz yz x2-y2 xy, ↓ z2 xz yz xy     0.0000                    0.67      Cu |m| 0.50 to 0.71 I +0.15,+0.14
↑ z2 xz yz x2-y2 xy, ↓ z2 xz x2-y2 xy  0.0000                    0.67      Cu |m| 0.50 to 0.71 I +0.15,+0.14
↑ z2 xz yz x2-y2 xy, ↓ z2 xz yz x2-y2  0.0000                    0.67      Cu |m| 0.50 to 0.71 I +0.15,+0.14
↑ z2 xz yz x2-y2 xy, ↓ z2 yz x2-y2 xy  0.0000                    0.67      Cu |m| 0.50 to 0.71 I +0.15,+0.14
↑ z2 xz yz x2-y2 xy, ↓ xz yz x2-y2 xy  0.2311                    0.23      Cu |m| 0.52 to 0.68 I +0.19,+0.29

Our DFT code, U-ramping in r²SCAN+U, polymorph S3 (some columns)
ramp step   1: up U = 0.0000 eV  F+E_penalty+E_count = -73317.90007153 eV  (n_scf = 27, accepted)
ramp step   2: up U = 0.2500 eV  F+E_penalty+E_count = -73317.73089080 eV  (n_scf = 11, accepted)
ramp step   3: up U = 0.5000 eV  F+E_penalty+E_count = -73317.56322989 eV  (n_scf = 12, accepted)
ramp step   4: up U = 1.0000 eV  F+E_penalty+E_count = -73317.23222731 eV  (n_scf = 13, accepted)
ramp step   5: up U = 1.5000 eV  F+E_penalty+E_count = -73316.90664310 eV  (n_scf = 13, accepted)
ramp step   6: up U = 2.2500 eV  F+E_penalty+E_count = -73316.42769743 eV  (n_scf = 14, accepted)
ramp step   7: up U = 3.0000 eV  F+E_penalty+E_count = -73315.95929603 eV  (n_scf = 14, accepted)
ramp step   8: up U = 3.5100 eV  F+E_penalty+E_count = -73315.64647183 eV  (n_scf = 13, accepted)

The routes to the ground state at that U, polymorph S3. Each is named for its start, which the run is free to leave. The fillings tried have the nominal charge's count of electrons, or one within an electron of it. Where none of them beat the state that the search began with, an element's lowest filling is that state's
route                          E (eV)        gap (eV)  moments (μB)
lowest of all                  -73315.64647  0.674     Cu +0.59,+0.68,+0.50,+0.71 I +0.15,+0.14
each element's lowest filling  -73315.64647  0.674     Cu +0.60,+0.68,+0.50,+0.71 I +0.15,+0.14
Our code's search              -73315.64647  0.674     Cu +0.59,+0.68,+0.50,+0.71 I +0.15,+0.14
U-ramping                      -73315.64647  0.674     Cu +0.59,+0.68,+0.50,+0.71 I +0.15,+0.14

Unlike fillings after relaxation of the cell and atoms in r²SCAN+U+D4, polymorph S3. The spin orders are calculated on filling 1
state      atoms  volume (Å³ an atom)  space group  E (eV)        gap (eV)  moments (μB)
filling 1  42     14.712               P1           -73318.61505  0.654     Cu +0.60,+0.68,+0.51,+0.71 I +0.15,+0.14
filling 2  42     14.712               P1           -73318.61505  0.654     Cu +0.60,+0.68,+0.51,+0.71 I +0.15,+0.14

The primitive cell to which the supercells and wavevectors below refer, and its spins, polymorph S3
a =   8.1306   0.0143  -0.0040  (Å; length 8.131)
b =   0.4304   8.3650  -0.0046  (Å; length 8.376)
c =   0.3339   0.2323   9.0855  (Å; length 9.095)
element  fractional position   moment (μB)
Cu       0.8712 0.7763 0.1328  +0.60
Cu       0.2400 0.2488 0.2518  +0.69
Cu       0.2417 0.7428 0.7381  +0.51
Cu       0.7231 0.7323 0.7449  +0.71

Collinear spin orders in r²SCAN+U, polymorph S3: the lowest 14 of 29, each against parallel spins in its own supercell (rows of the matrix on the primitive cell)
supercell    spins     above parallel (meV a primitive cell)  gap (eV)
100/010/002  uudddduu  -2.292                                 0.67
101/010/002  ududdudu  -2.001                                 0.70
100/020/001  uuuddddu  -1.222                                 0.68
101/010/002  uduududd  -1.208                                 0.69
101/011/002  uuuddddu  -1.082                                 0.72
100/010/001  uduu      -0.828                                 0.67
101/011/002  ududdudu  -0.404                                 0.70
100/010/001  udud      -0.385                                 0.68
101/011/002  uuuudddd  -0.043                                 0.70
100/010/001  uuud      0.275                                  0.66
101/011/002  uduududd  0.732                                  0.69
100/020/001  uduududd  0.820                                  0.69
100/020/001  ududdudu  1.390                                  0.69
101/011/002  udddduuu  8.560                                  0.69

The order that is called the lowest from here on, polymorph S3
uudddduu in 100/010/002

Heisenberg fit, E = −Σ J s·s′ over pairs of unit spins within 7.0 Å, polymorph S3: 29 orders, rms energy 8.190 meV, rms miss of an order that is left out 0.236 meV
pair   distance (Å)  pairs a cell  J (meV)  error (meV)
Cu–Cu  3.80–3.80     1             0.370    0.037
Cu–Cu  3.91–3.91     1             -0.032   0.037
Cu–Cu  4.22–4.22     1             -0.022   0.037
Cu–Cu  4.61–4.61     1             5.522    0.037
Cu–Cu  5.25–5.25     1             0.027    0.039
Cu–Cu  5.32–5.32     1             0.513    0.037
Cu–Cu  5.66–5.66     1             -0.111   0.036
Cu–Cu  6.04–6.04     1             -1.050   0.037
Cu–Cu  6.14–6.16     2             -0.017   0.024
Cu–Cu  6.36–6.38     2             0.013    0.019
Cu–Cu  6.39–6.39     2             0.097    0.027
Cu–Cu  6.98–6.98     1             -0.037   0.037

Our DFT code, HSE06, polymorph S3, the lowest order, run in supercell 100/010/002
Crystal: 84 atoms, lattice volume = 1235.784 Å³
Magnetization: 0.0000 μB (344.0000 up, 344.0000 down)
Absolute magnetization: 9.0401 μB (∫|ρ↑−ρ↓|, with the PAW one-centre terms)
E sigma→0 (E₀):  -146389.242524 eV

Our DFT code, HSE06, polymorph S3, a rival (uduu in 100/010/001), run in supercell 100/010/002
Crystal: 84 atoms, lattice volume = 1235.784 Å³
Magnetization: 4.0000 μB (346.0000 up, 342.0000 down)
Absolute magnetization: 9.0116 μB (∫|ρ↑−ρ↓|, with the PAW one-centre terms)
E sigma→0 (E₀):  -146389.239923 eV

That rival above the lowest order, polymorph S3. It is the closest among the orders that fit one supercell with the lowest, kept their moments before the hybrid and differ from it in the fitted pairs' alignments. The hybrid's difference is rounded to a hundredth of a meV
functional  meV a primitive cell
r²SCAN+U    1.464
HSE06       1.300
other orders that lie below that rival in r²SCAN+U and weren't run in HSE06: 4, the nearest within 0.291 meV of the lowest

Classical Monte Carlo on the fitted couplings, without anisotropy, polymorph S3. The order parameter m is the root of the spins' share in their strongest wavevector, and the other columns are the largest cell's. χ is from the net moment's mean square with nothing subtracted, so in a cell with a net moment it grows with the cell
T (K)  m, 256 spins  m, 1152 spins  m, 4000 spins  C (k_B a spin)  χ (μB/T a spin)  net moment / saturation  wavevector
0.802  0.854         0.842          0.842          1.00            0.0199           0.006                    0 0 0.5
1.06   0.819         0.794          0.789          1.12            0.0231           0.008                    0 0 0.5
1.41   0.725         0.687          0.722          1.09            0.0208           0.008                    0 0 0.5
1.88   0.648         0.618          0.610          1.13            0.0209           0.010                    0 0 0.5
2.32   0.513         0.496          0.487          0.89            0.0203           0.011                    0 0 0.5
3.08   0.394         0.247          0.147          0.79            0.019            0.012                    0.1 0 0.5
4.08   0.303         0.170          0.101          0.80            0.0191           0.014                    0.1 0 0.5
5.05   0.274         0.151          0.088          0.73            0.0161           0.014                    0.1 0 0.5

Peaks in that Monte Carlo, polymorph S3
spins  peak of m's variance (K)  maximum of smoothed C (K)  its height (k_B a spin)
256    2.4                       1.52                       1.19
1152   2.67                      2.67                       1.28
4000   2.67                      2                          1.20
peak of m's variance for 8 sets of couplings drawn from the fit's errors, each cooled through half as many temperatures, 256 spins (K): 2.98, 2.22, 1.83, 3.07, 1.65, 2.5, 2.29, 2.92
their standard deviation (K): 0.53
m at the lowest temperature (0.525 K), from the smallest cell to the largest: 0.904, 0.882, 0.901
the largest cell's strongest wavevector at the 24 temperatures below the peak: 0 0 0.5 at 24
its highest m there: 0.901

The lowest order after its own relaxation in r²SCAN+U+D4, polymorph S3. A supercell has its own k-mesh, so this energy doesn't compare with the primitive cell's
state         atoms  volume (Å³ an atom)  space group  E (eV)         gap (eV)  moments (μB)
lowest order  84     14.712               P1           -146637.23471  0.666     Cu +0.60,+0.68,-0.51,-0.71,-0.60,-0.68,+0.51,+0.71 I -0.15,-0.14,+0.15,+0.14



Our DFT code, the lowest of the runs with spin–orbit coupling, polymorph S3. Fully relativistic potentials give this energy a zero of its own.
  R²SCAN+U gives a shell that isn't half full too little orbital moment, in an f shell by several times, so its orbital and total
  moments here are unreliable
Magnetization: |M| = 0.0000 μB,  M = (+0.0000, -0.0000, -0.0000) μB
E sigma→0 (E₀):  -146557.836948 eV
--- Hubbard shell moments (per corrected site; Tr N in electrons; μ in μ_B) ---
  shell 0 (Cu): Tr N=9.3780  μ_S=(+0.2178, +0.4204, -0.2744)  μ_L=(+0.0233, +0.0419, -0.0096)  μ=(+0.2411, +0.4623, -0.2841)
  shell 1 (Cu): Tr N=9.2701  μ_S=(+0.2521, +0.4872, -0.3195)  μ_L=(+0.0253, +0.0301, -0.0031)  μ=(+0.2774, +0.5173, -0.3227)
  shell 2 (Cu): Tr N=9.4649  μ_S=(-0.1789, -0.3438, +0.2265)  μ_L=(-0.0002, +0.0052, +0.0007)  μ=(-0.1791, -0.3385, +0.2272)
  shell 3 (Cu): Tr N=9.2668  μ_S=(-0.2630, -0.5083, +0.3339)  μ_L=(-0.0294, -0.0340, +0.0026)  μ=(-0.2925, -0.5423, +0.3365)
  shell 4 (Cu): Tr N=9.3780  μ_S=(-0.2178, -0.4204, +0.2744)  μ_L=(-0.0233, -0.0419, +0.0096)  μ=(-0.2411, -0.4623, +0.2841)
  (the other shells' lines are left out)



Our DFT code, high-frequency dielectric tensor by linear response in HSE06, polymorph S3, and the hybrid's share of exact exchange
  3.623   -0.138   -0.379
 -0.138    3.313   -0.004
 -0.379   -0.004    3.640
3 / trace = 3 / 10.576 = 0.284
Our DFT code warned that the k-mesh looks too coarse for this response.

On the structure relaxed in r2SCAN+EpsX+D4, polymorph S3 (84 atoms, P1, 14.469 Å³ an atom). The gaps are between the points of a coarse k-mesh, and so are upper limits
method and order                E (eV)         gap (eV)  net moment (μB)  moments (μB)
r2SCAN+EpsX+D4, lowest order    -146574.65165  3.352     0.0              Cu +0.75,+0.78,-0.67,-0.80,-0.75,-0.78,+0.67,+0.80 I -0.10,-0.10,+0.10,+0.10
r2SCAN+EpsX+D4, parallel spins  -146574.65047  3.332     8.0              Cu +0.75,+0.78,+0.67,+0.80,+0.75,+0.78,+0.67,+0.80 I +0.10,+0.10,+0.10,+0.10
HSE06+D4, lowest order          -146402.09677  1.821     0.0              Cu +0.67,+0.73,-0.59,-0.75,-0.67,-0.73,+0.59,+0.75 I -0.12,-0.12,+0.12,+0.12

The lowest order's own cell after that relaxation, and its moments over 0.3 μB, polymorph S3
a =   8.0939   0.0137  -0.0089  (Å; length 8.094)
b =   0.4279   8.3408  -0.0075  (Å; length 8.352)
c =   0.6539   0.4574  18.0040  (Å; length 18.022)
element  fractional position   moment (μB)
Cu       0.8690 0.7732 0.0663  +0.75
Cu       0.2401 0.2482 0.1256  +0.78
Cu       0.2464 0.7395 0.3673  -0.67
Cu       0.7245 0.7342 0.3733  -0.80
Cu       0.8690 0.7732 0.5663  -0.75
Cu       0.2401 0.2482 0.6256  -0.78
Cu       0.2464 0.7395 0.8673  +0.67
Cu       0.7245 0.7342 0.8733  +0.80

Starting structure, polymorph S4, as r²SCAN+rVV10 relaxed it
atoms  volume (Å³ an atom)
42     14.584

Our DFT code, linear response in r²SCAN+U, polymorph S4, in a first state, with U in = Cu 4.0 eV, cell repeated 1×1×1
Crystal: 42 atoms, lattice volume = 612.535 Å³
Cu (atom 36 and its equivalents): n₀ = 9.3720, χ₀ = -0.1374 eV⁻¹, χ = -0.0926 eV⁻¹, U = 3.524 eV
Cu (atom 37 and its equivalents): n₀ = 9.3556, χ₀ = -0.1318 eV⁻¹, χ = -0.0903 eV⁻¹, U = 3.489 eV
Cu (atom 38 and its equivalents): n₀ = 9.2718, χ₀ = -0.0874 eV⁻¹, χ = -0.0682 eV⁻¹, U = 3.216 eV
Cu (atom 39 and its equivalents): n₀ = 9.3518, χ₀ = -0.1212 eV⁻¹, χ = -0.0855 eV⁻¹, U = 3.444 eV

Our DFT code, linear response in r²SCAN+U, polymorph S4, in the lowest state of the search below, with U in = Cu 3.42 eV, cell repeated 1×1×1
Crystal: 42 atoms, lattice volume = 612.535 Å³
Cu (atom 36 and its equivalents): n₀ = 9.3772, χ₀ = -0.1401 eV⁻¹, χ = -0.0934 eV⁻¹, U = 3.566 eV
Cu (atom 37 and its equivalents): n₀ = 9.3606, χ₀ = -0.1346 eV⁻¹, χ = -0.0912 eV⁻¹, U = 3.538 eV
Cu (atom 38 and its equivalents): n₀ = 9.2755, χ₀ = -0.0899 eV⁻¹, χ = -0.0694 eV⁻¹, U = 3.291 eV
Cu (atom 39 and its equivalents): n₀ = 9.3555, χ₀ = -0.1233 eV⁻¹, χ = -0.0863 eV⁻¹, U = 3.480 eV

U by element, polymorph S4. The U used comes from the state before the last search, as the mean over that element's sites, and the last column is how far it moves when recalculated in that search's lowest state
element  U used (eV)  from             change (eV)
Cu       3.42         linear response  0.05

Occupation-matrix control in r²SCAN+U, polymorph S4, Cu with 9 electrons: 5 of 5 starts converged, and the lowest 5 end within 1 meV an ion of each other
above lowest (eV an ion)  gap (eV)  moments (μB)
0.0000                    1.09      Cu |m| 0.60 to 0.68 I +0.17,+0.15

Our DFT code, U-ramping in r²SCAN+U, polymorph S4 (some columns)
ramp step   1: up U = 0.0000 eV  F+E_penalty+E_count = -73317.89285326 eV  (n_scf = 29, accepted)
ramp step   2: up U = 0.2500 eV  F+E_penalty+E_count = -73317.72480614 eV  (n_scf = 12, accepted)
ramp step   3: up U = 0.5000 eV  F+E_penalty+E_count = -73317.55819296 eV  (n_scf = 12, accepted)
ramp step   4: up U = 1.0000 eV  F+E_penalty+E_count = -73317.22903902 eV  (n_scf = 13, accepted)
ramp step   5: up U = 1.5000 eV  F+E_penalty+E_count = -73316.90498479 eV  (n_scf = 13, accepted)
ramp step   6: up U = 2.2500 eV  F+E_penalty+E_count = -73316.42775390 eV  (n_scf = 14, accepted)
ramp step   7: up U = 3.0000 eV  F+E_penalty+E_count = -73315.96039762 eV  (n_scf = 15, accepted)
ramp step   8: up U = 3.4200 eV  F+E_penalty+E_count = -73315.70276288 eV  (n_scf = 13, accepted)

The routes to the ground state at that U, polymorph S4. Each is named for its start, which the run is free to leave. The fillings tried have the nominal charge's count of electrons, or one within an electron of it. Where none of them beat the state that the search began with, an element's lowest filling is that state's
route                          E (eV)        gap (eV)  moments (μB)
lowest of all                  -73315.70276  1.09      Cu +0.60,+0.60,+0.68,+0.61 I +0.17,+0.15
each element's lowest filling  -73315.70276  1.09      Cu +0.60,+0.60,+0.68,+0.61 I +0.17,+0.15
Our code's search              -73315.70276  1.09      Cu +0.60,+0.60,+0.68,+0.61 I +0.17,+0.15
U-ramping                      -73315.70276  1.09      Cu +0.60,+0.60,+0.68,+0.61 I +0.17,+0.15

The state that goes on, after relaxation of the cell and atoms in r²SCAN+U+D4, polymorph S4
state      atoms  volume (Å³ an atom)  space group  E (eV)        gap (eV)  moments (μB)
filling 1  42     14.68                P1           -73318.67284  1.055     Cu +0.60,+0.60,+0.68,+0.62 I +0.17,+0.14

The primitive cell to which the supercells and wavevectors below refer, and its spins, polymorph S4
a =   8.0807   0.0092   0.0006  (Å; length 8.081)
b =   0.1647   8.3940  -0.0107  (Å; length 8.396)
c =   0.0699   0.3299   9.0897  (Å; length 9.096)
element  fractional position   moment (μB)
Cu       0.2291 0.2676 0.2590  +0.60
Cu       0.2135 0.8049 0.2020  +0.60
Cu       0.7325 0.7644 0.7531  +0.68
Cu       0.3614 0.2944 0.6390  +0.62

Collinear spin orders in r²SCAN+U, polymorph S4: the lowest 14 of 31, each against parallel spins in its own supercell (rows of the matrix on the primitive cell)
supercell    spins     above parallel (meV a primitive cell)  gap (eV)
110/020/001  udduduud  0.142                                  1.13
200/010/001  uuuudddd  0.213                                  1.09
101/011/002  udduduud  0.249                                  1.13
100/020/001  uduududd  1.428                                  1.14
101/011/002  uduududd  1.956                                  1.13
100/010/002  uududdud  1.982                                  1.09
101/011/002  ududdudu  5.301                                  1.12
100/010/001  uudd      5.717                                  1.09
200/010/001  uudddduu  6.045                                  1.11
100/020/001  ududdudu  6.285                                  1.11
100/020/001  udddduuu  6.777                                  1.11
100/010/002  uuuddddu  6.907                                  1.10
101/011/002  udddduuu  6.989                                  1.12
100/010/001  uuud      7.446                                  1.09

The order that is called the lowest from here on, polymorph S4
uuuu in 100/010/001

Heisenberg fit, E = −Σ J s·s′ over pairs of unit spins within 7.0 Å, polymorph S4: 31 orders, rms energy 12.657 meV, rms miss of an order that is left out 0.187 meV
pair   distance (Å)  pairs a cell  J (meV)  error (meV)
Cu–Cu  3.64–3.64     1             2.731    0.022
Cu–Cu  3.94–3.94     1             6.172    0.022
Cu–Cu  4.52–4.52     1             -0.011   0.022
Cu–Cu  5.15–5.15     1             0.018    0.023
Cu–Cu  5.39–5.39     1             0.653    0.024
Cu–Cu  5.68–5.68     1             -0.020   0.023
Cu–Cu  5.73–5.73     1             0.067    0.022
Cu–Cu  5.84–5.85     2             0.024    0.015
Cu–Cu  5.96–5.96     1             -0.054   0.024
Cu–Cu  6.32–6.32     1             -0.015   0.024
Cu–Cu  6.47–6.47     1             0.171    0.024
Cu–Cu  6.56–6.57     2             0.054    0.015
Cu–Cu  6.87–6.87     2             -0.007   0.015

Our DFT code, HSE06, polymorph S4, the lowest order, run in supercell 110/020/001
Crystal: 84 atoms, lattice volume = 1233.117 Å³
Magnetization: 8.0000 μB (348.0000 up, 340.0000 down)
Absolute magnetization: 8.9805 μB (∫|ρ↑−ρ↓|, with the PAW one-centre terms)
E sigma→0 (E₀):  -146389.165776 eV

Our DFT code, HSE06, polymorph S4, a rival (udduduud in 110/020/001), run in supercell 110/020/001
Crystal: 84 atoms, lattice volume = 1233.117 Å³
Magnetization: 0.0000 μB (344.0000 up, 344.0000 down)
Absolute magnetization: 8.9531 μB (∫|ρ↑−ρ↓|, with the PAW one-centre terms)
E sigma→0 (E₀):  -146389.166884 eV


Classical Monte Carlo on the fitted couplings, without anisotropy, polymorph S4. The order parameter m is the root of the spins' share in their strongest wavevector, and the other columns are the largest cell's. χ is from the net moment's mean square with nothing subtracted, so in a cell with a net moment it grows with the cell
T (K)  m, 256 spins  m, 1152 spins  m, 4000 spins  C (k_B a spin)  χ (μB/T a spin)  net moment / saturation  wavevector
0.695  0.790         0.798          0.756          1.03            0.774            0.036                    0.5 0.5 0
0.922  0.733         0.654          0.663          1.18            0.521            0.033                    0.5 0.5 0
1.22   0.575         0.479          0.421          1.13            1.08             0.055                    0.4 0.4 0
1.62   0.468         0.295          0.153          0.97            1.17             0.069                    0.4 0.4 0
2.01   0.347         0.194          0.125          1.00            0.588            0.053                    0.2 0.2 0
2.67   0.300         0.166          0.098          0.72            0.243            0.040                    0.1 0.1 0.1
3.54   0.275         0.150          0.088          0.76            0.103            0.029                    0.4 0.4 0

Peaks in that Monte Carlo, polymorph S4
spins  peak of m's variance (K)  maximum of smoothed C (K)  its height (k_B a spin)
256    1.22                      0.922                      1.12
1152   1.18                      1.31                       1.36
4000   1.45                      1.14                       1.18
peak of m's variance for 8 sets of couplings drawn from the fit's errors, each cooled through half as many temperatures, 256 spins (K): 0.69, 1.48, 1.99, 0.92, 1.59, 1.62, 0.8, 1.38
their standard deviation (K): 0.46
m at the lowest temperature (0.695 K), from the smallest cell to the largest: 0.790, 0.798, 0.756
the largest cell's strongest wavevector at the 11 temperatures below the peak: 0.5 0.5 0 at 9; 0.4 0.4 0 at 2
its highest m there: 0.756

The lowest order after its own relaxation in r²SCAN+U+D4, polymorph S4
state         atoms  volume (Å³ an atom)  space group  E (eV)        gap (eV)  moments (μB)
lowest order  42     14.68                P1           -73318.67284  1.055     Cu +0.60,+0.60,+0.68,+0.62 I +0.17,+0.14



Our DFT code, the lowest of the runs with spin–orbit coupling, polymorph S4. Fully relativistic potentials give this energy a zero of its own.
  R²SCAN+U gives a shell that isn't half full too little orbital moment, in an f shell by several times, so its orbital and total
  moments here are unreliable
Magnetization: |M| = 3.9546 μB,  M = (+2.4311, +2.6208, +1.6913) μB
E sigma→0 (E₀):  -73278.970856 eV
--- Hubbard shell moments (per corrected site; Tr N in electrons; μ in μ_B) ---
  shell 0 (Cu): Tr N=9.3846  μ_S=(+0.3389, +0.3636, +0.2368)  μ_L=(+0.0330, +0.0343, +0.0255)  μ=(+0.3719, +0.3979, +0.2623)
  shell 1 (Cu): Tr N=9.3719  μ_S=(+0.3404, +0.3676, +0.2365)  μ_L=(-0.0040, -0.0013, -0.0027)  μ=(+0.3365, +0.3663, +0.2338)
  shell 2 (Cu): Tr N=9.2760  μ_S=(+0.3875, +0.4171, +0.2693)  μ_L=(+0.0511, +0.0435, +0.0354)  μ=(+0.4386, +0.4606, +0.3047)
  shell 3 (Cu): Tr N=9.3635  μ_S=(+0.3466, +0.3733, +0.2397)  μ_L=(+0.0257, +0.0459, +0.0264)  μ=(+0.3722, +0.4191, +0.2661)



Our DFT code, high-frequency dielectric tensor by linear response in HSE06, polymorph S4, and the hybrid's share of exact exchange
  3.393    0.013   -0.010
  0.013    3.557   -0.018
 -0.010   -0.018    3.616
3 / trace = 3 / 10.566 = 0.284
Our DFT code warned that the k-mesh looks too coarse for this response.

On the structure relaxed in r2SCAN+EpsX+D4, polymorph S4 (42 atoms, P1, 14.445 Å³ an atom). The gaps are between the points of a coarse k-mesh, and so are upper limits
method and order              E (eV)        gap (eV)  net moment (μB)  moments (μB)
r2SCAN+EpsX+D4, lowest order  -73287.37692  3.569     4.0              Cu +0.80,+0.74,+0.78,+0.74
HSE06+D4, lowest order        -73201.00891  1.94      4.0              Cu +0.75,+0.65,+0.73,+0.66

The lowest order's own cell after that relaxation, and its moments over 0.3 μB, polymorph S4
a =   8.0245   0.0663   0.0299  (Å; length 8.025)
b =   0.2228   8.3766  -0.0637  (Å; length 8.380)
c =   0.1047   0.2716   9.0259  (Å; length 9.031)
element  fractional position   moment (μB)
Cu       0.2264 0.2515 0.2460  +0.80
Cu       0.2044 0.8068 0.1994  +0.74
Cu       0.7273 0.7593 0.7486  +0.78
Cu       0.3647 0.2974 0.6431  +0.74

Starting structure, polymorph S6, as r²SCAN+rVV10 relaxed it
atoms  volume (Å³ an atom)
42     15.373

Our DFT code, linear response in r²SCAN+U, polymorph S6, in a first state, with U in = Cu 4.0 eV, cell repeated 1×1×1
Crystal: 42 atoms, lattice volume = 645.684 Å³
Cu (atom 36 and its equivalents): n₀ = 9.7662, χ₀ = -0.0687 eV⁻¹, χ = -0.0435 eV⁻¹, U = 8.436 eV
Cu (atom 37 and its equivalents): n₀ = 9.2693, χ₀ = -0.0907 eV⁻¹, χ = -0.0701 eV⁻¹, U = 3.237 eV
Cu (atom 38 and its equivalents): n₀ = 9.7601, χ₀ = -0.0915 eV⁻¹, χ = -0.0505 eV⁻¹, U = 8.887 eV
Cu (atom 39 and its equivalents): n₀ = 9.2722, χ₀ = -0.0881 eV⁻¹, χ = -0.0685 eV⁻¹, U = 3.245 eV

Our DFT code, linear response in r²SCAN+U, polymorph S6, in the lowest state of the search below, with U in = Cu 5.95 eV, cell repeated 1×1×1
Crystal: 42 atoms, lattice volume = 645.684 Å³
Cu (atom 36 and its equivalents): n₀ = 9.8017, χ₀ = -0.0519 eV⁻¹, χ = -0.0355 eV⁻¹, U = 8.873 eV
Cu (atom 37 and its equivalents): n₀ = 9.2472, χ₀ = -0.0808 eV⁻¹, χ = -0.0651 eV⁻¹, U = 2.985 eV
Cu (atom 38 and its equivalents): n₀ = 9.8012, χ₀ = -0.0656 eV⁻¹, χ = -0.0406 eV⁻¹, U = 9.371 eV
Cu (atom 39 and its equivalents): n₀ = 9.2530, χ₀ = -0.0796 eV⁻¹, χ = -0.0642 eV⁻¹, U = 3.016 eV

U by element, polymorph S6. The U used comes from the state before the last search, as the mean over that element's sites, and the last column is how far it moves when recalculated in that search's lowest state.
This polymorph's U lies far from those of the other polymorphs and may be wrong, which would also change the cells relaxed with it and their couplings
element  U used (eV)  from             change (eV)
Cu       5.95         linear response  0.11

Occupation-matrix control in r²SCAN+U, polymorph S6, Cu with 10 electrons on two of the cell's four Cu ions, over which the whole cell's energy is shared, while the others start as they last ended: 1 of 1 starts converged (the shell has 1 high-spin filling), and the lowest 1 are listed
start                                     above lowest (eV an ion)  gap (eV)  moments (μB)
↑ z2 xz yz x2-y2 xy, ↓ z2 xz yz x2-y2 xy  0.0000                    1.49      Cu |m| 0.00 to 0.72
